# The study of a defect for SrB4O7: Sr2SnB12O21

Its self-consistent runs, the preliminary ones and those for corrections included. Energies and band edges depend on the cutoff and k-points, and different programs and functionals share no zero. A gap that is reported also takes in k-points off these meshes
| Program | Functional | Cutoff (eV) | Cell | Å³/atom | k-points | Energy (eV) | Band edges on its mesh (eV) | Pressure (GPa) | Largest force (eV/Å) |
| --- | --- | --- | --- | --- | --- | --- | --- | --- | --- |
| Our DFT code | r2scan+rvv10 | 500 | Sr2B8O14 | 8.305 | 18 | −16346.84918 | 7.2951 15.3662 | −0.168 | 0.0731 |
| Our DFT code | r2scan+rvv10 | 500 | Sr2B8O14 | 8.303 | 18 | −16346.84999 | 7.3036 15.3599 | 0.008 | 0.0084 |
| Our DFT code | r2scan+rvv10 | 500 | Sr2B8O14 | 8.303 | 48 | −16346.84995 | 7.3190 15.3599 | 0.009 | 0.0084 |
| Our DFT code | r2scan (the frozen core as stored) | 500 | Sr2B8O14 | 8.303 | 18 | −16354.19364 | 7.3097 15.4188 | 1.148 | 0.0509 |
| Our DFT code | r2scan (the frozen core as stored) | 500 | Sr2B8O14 | 8.303 | 48 | −16354.19360 | 7.3250 15.4188 | 1.148 | 0.0509 |
| Our DFT code | r2scan (the frozen core as stored) | 500 | Sr2B8O14 | 8.303 | 48 | −16354.19360 | 7.3250 15.4188 |  |  |
| Our DFT code | hse06 (the frozen core as stored) | 500 | Sr2B8O14 | 8.303 | 16 | −16312.68597 | 6.4250 15.7268 |  |  |
| Our DFT code | r2scan (the frozen core as stored) | 500 | Sr2B8O14 | 8.303 | 32 | −16354.19359 | 7.3250 15.4188 | 1.148 | 0.0509 |
| VASP | r2scan | 420 | Sr2B8O14 | 8.303 | 32 | −240.70734 |  | −1.137 | 0.0446 |
| VASP | r2scan+rvv10 | 420 | Sr2B8O14 | 8.303 | 32 | −237.81963 |  | −2.350 | 0.0506 |
| Our DFT code | r2scan | 500 | Sr2B8O14 | 8.303 | 18 | −16354.17364 | 7.3137 15.4215 | 1.269 | 0.0440 |
| Our DFT code | r2scan | 500 | Sr2B8O14 | 8.303 | 48 | −16354.17359 | 7.3290 15.4215 | 1.269 | 0.0440 |
| Our DFT code | r2scan | 500 | Sr2B8O14 | 8.303 | 18 | −16354.17364 | 7.3137 15.4215 |  |  |
| VASP | r2scan+rvv10 | 420 | B12 | 7.224 | 32 | −87.84934 |  | 0.041 | 0.0627 |
| VASP | r2scan+rvv10 | 420 | Sn2 | 35.394 | 35 | −48.67531 |  | −0.594 | 0.0000 |
| VASP | r2scan+rvv10 | 420 | Sr1 | 56.701 | 45 | −14.82894 |  | −0.125 | 0.0000 |
| Our DFT code | r2scan+rvv10 (spin) | 500 | B4O6 | 7.431 | 30 | −4045.40349 | 5.5410 14.8335 | −0.902 | 0.0342 |
| Our DFT code | r2scan+rvv10 | 500 | B4O6 | 7.392 | 24 | −4045.40550 | 5.6008 14.9559 | 0.064 | 0.0359 |
| Our DFT code | r2scan+rvv10 | 500 | B4O6 | 7.392 | 92 | −4045.40548 | 5.5974 14.9559 | 0.064 | 0.0359 |
| Our DFT code | r2scan+rvv10 (spin) | 500 | Sr4B8O16 | 10.108 | 17 | −24599.51139 | 6.4869 13.3397 | −1.347 | 0.1107 |
| Our DFT code | r2scan+rvv10 | 500 | Sr4B8O16 | 9.949 | 13 | −24599.54151 | 6.6644 13.6779 | 0.026 | 0.0201 |
| Our DFT code | r2scan+rvv10 | 500 | Sr4B8O16 | 9.949 | 54 | −24599.54150 | 6.6644 13.6779 | 0.027 | 0.0201 |
| Our DFT code | r2scan+rvv10 (spin) | 500 | Sn2O4 | 12.091 | 24 | −14347.62643 | 8.8594 10.6065 | −1.391 | 0.0435 |
| Our DFT code | r2scan+rvv10 | 500 | Sn2O4 | 12.001 | 15 | −14347.62801 | 8.9726 10.7883 | −0.029 | 0.0002 |
| Our DFT code | r2scan+rvv10 | 500 | Sn2O4 | 12.001 | 64 | −14347.62949 | 8.9719 10.7881 | −0.003 | 0.0011 |
| Our DFT code | r2scan+rvv10 (spin) | 500 | Sn2B8O14 | 8.520 | 18 | −21301.99368 | 8.4536 12.5588 | −0.751 | 0.0876 |
| Our DFT code | r2scan+rvv10 | 500 | Sn2B8O14 | 8.454 | 13 | −21302.00247 | 8.6428 12.6621 | 0.062 | 0.0158 |
| Our DFT code | r2scan+rvv10 | 500 | Sn2B8O14 | 8.454 | 48 | −21302.00247 | 8.6150 12.6621 | 0.062 | 0.0158 |

Its other runs
| Program | Run | Functional | Cutoff or basis | Atoms | k-mesh | Charge | Energy (eV) | Levels round the gap (eV) |
| --- | --- | --- | --- | --- | --- | --- | --- | --- |
| VASP | supercell | pbesol | 420 eV | 120 | one point |  | −990.20922 | 3.122 3.159 10.626 10.729 |
| VASP | supercell | pbesol | 420 eV | 120 | one point | +2 | −995.55265 | 3.257 3.277 3.917 8.979 |
| VASP | supercell | pbesol | 420 eV | 120 | one point |  | −987.67911 | 3.213 3.960 9.050 9.546 |
| VASP | supercell | pbesol | 420 eV | 120 | one point |  | −987.67835 | 3.214 3.962 9.045 9.550 |
| VASP | supercell | pbesol | 420 eV | 120 | one point |  | −987.67905 | 3.215 3.968 9.058 9.556 |
| VASP | supercell | pbesol | 420 eV | 120 | one point |  | −987.67928 | 3.212 3.958 9.046 9.545 |
| VASP | supercell | pbesol | 420 eV | 120 | one point |  | −987.67947 | 3.218 3.957 9.048 9.552 |
| VASP | supercell | pbesol | 420 eV | 120 | one point | -2 | −968.81593 | 4.469 9.632 10.147 10.269 |
| VASP | supercell | pbesol | 420 eV | 120 | one point | -2 | −970.61701 | 4.551 7.234 9.544 9.700 |
| VASP | supercell | pbesol | 420 eV | 120 | one point | -2 | −970.62429 | 4.561 7.236 9.539 9.696 |
| VASP | supercell | pbesol | 420 eV | 120 | one point | -2 | −968.81168 | 4.481 9.669 10.137 10.297 |
| VASP | supercell | pbesol | 420 eV | 120 | one point | -2 | −970.61754 | 4.549 7.243 9.553 9.709 |
| VASP | supercell | pbesol | 420 eV | 120 | one point | -2 | −969.12898 | 9.362 9.386 10.064 10.593; 3.297 4.711 10.355 10.395 |
| VASP | supercell | pbesol | 420 eV | 120 | one point | -4 | −952.91657 | 7.151 9.035 9.886 10.509 |
| VASP | supercell | pbesol | 420 eV | 120 | one point | -4 | −952.91741 | 7.154 9.047 9.871 10.513 |
| VASP | supercell | pbesol | 420 eV | 120 | one point | -4 | −951.53089 | 7.415 9.224 9.851 10.472 |
| VASP | supercell | pbesol | 420 eV | 120 | one point | -4 | −952.91668 | 7.178 9.050 9.878 10.512 |
| VASP | supercell | pbesol | 420 eV | 120 | one point | -4 | −952.91726 | 7.144 9.035 9.892 10.513 |
| VASP | supercell | pbesol | 420 eV | 120 | one point |  | −987.67899 | 3.213 3.954 9.046 9.545 |
| VASP | supercell | pbesol | 420 eV | 120 | one point | -3 | −961.22337 | 7.480 9.265 9.885 10.536; 4.518 7.653 9.993 10.103 |
| VASP | supercell | pbesol | 420 eV | 120 | one point | -3 | −962.26517 | 6.506 8.765 9.616 10.552; 4.104 6.649 9.611 9.808 |
| VASP | supercell | pbesol | 420 eV | 120 | one point | -3 | −961.22253 | 7.474 9.257 9.887 10.537; 4.496 7.648 9.985 10.105 |
| VASP | supercell | pbesol | 420 eV | 120 | one point | -1 | −978.67456 | 4.093 9.091 9.756 9.873; 3.212 4.332 9.966 10.031 |
| VASP | supercell | pbesol | 420 eV | 120 | one point | -1 | −977.97681 | 4.395 6.863 9.228 9.405; 3.958 4.409 7.759 9.413 |
| VASP | supercell | pbesol | 420 eV | 120 | one point | -1 | −978.67486 | 4.079 9.063 9.739 9.862; 3.211 4.319 9.951 10.002 |
| VASP | supercell | pbesol | 420 eV | 120 | one point | +1 | −991.72134 | 3.243 3.781 8.817 9.509; 3.224 3.257 4.151 9.133 |
| VASP | supercell | pbesol | 420 eV | 120 | one point | +1 | −991.72131 | 3.241 3.787 8.822 9.522; 3.222 3.255 4.161 9.139 |
| VASP | supercell | pbesol | 420 eV | 120 | one point | +1 | −991.72052 | 3.242 3.783 8.820 9.522; 3.222 3.255 4.159 9.138 |
| VASP | supercell | r2scan+rvv10 | 420 eV | 120 | one point |  | −1189.11468 | 2.809 2.842 11.071 11.169 |
| VASP | supercell | r2scan+rvv10 | 420 eV | 120 | one point | +2 | −1200.96648 | 3.027 3.045 4.070 9.609 |
| VASP | supercell | r2scan+rvv10 | 420 eV | 120 | one point |  | −1193.04471 | 2.984 3.882 9.461 10.011 |
| VASP | supercell | r2scan+rvv10 | 420 eV | 120 | one point | -2 | −1175.69553 | 4.454 7.248 9.978 10.146 |
| VASP | supercell | r2scan+rvv10 | 420 eV | 120 | one point | -4 | −1157.58528 | 7.243 9.083 10.271 10.998 |
| VASP | supercell | r2scan+rvv10 | 420 eV | 120 | one point | -3 | −1167.20429 | 6.468 8.629 9.983 11.044; 4.009 6.681 10.140 10.201 |
| VASP | supercell | r2scan+rvv10 | 420 eV | 120 | one point | -1 | −1183.95654 | 3.892 8.952 10.123 10.232; 2.972 4.310 10.366 10.498 |
| VASP | supercell | r2scan+rvv10 | 420 eV | 120 | one point | +1 | −1197.18041 | 3.010 3.600 9.223 10.017; 2.992 3.027 4.454 9.796 |
| VASP | supercell | pbesol | 420 eV | 120 | one point |  | −990.20884 | 3.121 3.159 10.625 10.728 |
| VASP | supercell | r2scan+rvv10 | 420 eV | 120 | one point | -1 | −1182.52145 | 4.426 5.076 8.690 8.849; 3.839 4.467 6.510 8.982 |
